# A comparison of methods: NiH2BrN (part 2 of 2)

The nominal charges in NiH2BrN are Ni +2, H +1, Br -1 and N -3.

VASP's OUTCAR for polymorph S53, relaxed in r2SCAN+D3(BJ)
  FREE ENERGIE OF THE ION-ELECTRON SYSTEM (eV)
  ---------------------------------------------------
  free  energy   TOTEN  =      -177.77782948 eV
  energy  without entropy=     -177.77782948  energy(sigma->0) =     -177.77782948
 Edisp (eV)   -1.50336
  in kB     -10.40784   -10.40784   -10.63997     0.00000    -0.00000    -0.00000
  external pressure =      -10.49 kB  Pullay stress =        0.00 kB
 VOLUME and BASIS-vectors are now :
 -----------------------------------------------------------------------------
  energy-cutoff  :      600.00
  volume of cell :      247.33
      direct lattice vectors                 reciprocal lattice vectors
    -4.054658876  4.054658876  3.761028662     0.000000000  0.123314936  0.132942353
     4.054658876 -4.054658876  3.761028662     0.123314936 -0.000000000  0.132942353
     4.054658876  4.054658876 -3.761028662     0.123314936  0.123314936 -0.000000000
  length of vectors
     6.857539923  6.857539923  6.857539923     0.181329100  0.181329100  0.174393655

VASP's OUTCAR for polymorph S53, relaxed in r2SCAN+D4
  FREE ENERGIE OF THE ION-ELECTRON SYSTEM (eV)
  ---------------------------------------------------
  free  energy   TOTEN  =      -177.59974742 eV
  energy  without entropy=     -177.59974742  energy(sigma->0) =     -177.59974742
  Edisp (eV):   -1.31481
  in kB      -9.42641    -9.42641    -9.45243     0.00000     0.00000     0.00000
  external pressure =       -9.44 kB  Pullay stress =        0.00 kB
 VOLUME and BASIS-vectors are now :
 -----------------------------------------------------------------------------
  energy-cutoff  :      600.00
  volume of cell :      250.51
      direct lattice vectors                 reciprocal lattice vectors
    -4.067153985  4.067153985  3.785958844    -0.000000000  0.122936088  0.132066940
     4.067153985 -4.067153985  3.785958844     0.122936088 -0.000000000  0.132066940
     4.067153985  4.067153985 -3.785958844     0.122936088  0.122936088  0.000000000
  length of vectors
     6.885997926  6.885997926  6.885997926     0.180429927  0.180429927  0.173857883

VASP's OUTCAR for polymorph S53, relaxed in r2SCAN+rVV10
  FREE ENERGIE OF THE ION-ELECTRON SYSTEM (eV)
  ---------------------------------------------------
  free  energy   TOTEN  =      -172.46748735 eV
  energy  without entropy=     -172.46748735  energy(sigma->0) =     -172.46748735
  in kB     -11.30638   -11.30638   -11.10458     0.00000    -0.00000    -0.00000
  external pressure =      -11.24 kB  Pullay stress =        0.00 kB
 VOLUME and BASIS-vectors are now :
 -----------------------------------------------------------------------------
  energy-cutoff  :      600.00
  volume of cell :      247.25
      direct lattice vectors                 reciprocal lattice vectors
    -4.054420268  4.054420268  3.760293052    -0.000000000  0.123322193  0.132968360
     4.054420268 -4.054420268  3.760293052     0.123322193 -0.000000000  0.132968360
     4.054420268  4.054420268 -3.760293052     0.123322193  0.123322193 -0.000000000
  length of vectors
     6.856854327  6.856854327  6.856854327     0.181353103  0.181353103  0.174403918

VASP's OUTCAR for polymorph S87, relaxed in r2SCAN+D3(BJ)
  FREE ENERGIE OF THE ION-ELECTRON SYSTEM (eV)
  ---------------------------------------------------
  free  energy   TOTEN  =       -88.84091625 eV
  energy  without entropy=      -88.84091333  energy(sigma->0) =      -88.84091479
 Edisp (eV)   -0.72759
  in kB     -10.10124   -10.90226   -10.13822     0.00000     0.00000     0.00000
  external pressure =      -10.38 kB  Pullay stress =        0.00 kB
 VOLUME and BASIS-vectors are now :
 -----------------------------------------------------------------------------
  energy-cutoff  :      600.00
  volume of cell :      127.37
      direct lattice vectors                 reciprocal lattice vectors
     0.000000000  3.771472545  0.000000000     0.000000000  0.265148424  0.000000000
     0.000000000  0.000000000  5.785569523     0.000000000  0.000000000  0.172843831
     5.837264270  0.000000000  0.000000000     0.171313128  0.000000000  0.000000000
  length of vectors
     3.771472545  5.785569523  5.837264270     0.265148424  0.172843831  0.171313128

VASP's OUTCAR for polymorph S87, relaxed in r2SCAN+D4
  FREE ENERGIE OF THE ION-ELECTRON SYSTEM (eV)
  ---------------------------------------------------
  free  energy   TOTEN  =       -88.72782719 eV
  energy  without entropy=      -88.72782654  energy(sigma->0) =      -88.72782687
  Edisp (eV):   -0.60753
  in kB     -10.67824   -12.00563   -10.97015     0.00000     0.00000     0.00000
  external pressure =      -11.22 kB  Pullay stress =        0.00 kB
 VOLUME and BASIS-vectors are now :
 -----------------------------------------------------------------------------
  energy-cutoff  :      600.00
  volume of cell :      128.80
      direct lattice vectors                 reciprocal lattice vectors
     0.000000000  3.783267528  0.000000000     0.000000000  0.264321778  0.000000000
     0.000000000  0.000000000  5.823287168     0.000000000  0.000000000  0.171724315
     5.846168151  0.000000000  0.000000000     0.171052213  0.000000000  0.000000000
  length of vectors
     3.783267528  5.823287168  5.846168151     0.264321778  0.171724315  0.171052213

VASP's OUTCAR for polymorph S87, relaxed in r2SCAN+rVV10
  FREE ENERGIE OF THE ION-ELECTRON SYSTEM (eV)
  ---------------------------------------------------
  free  energy   TOTEN  =       -86.18698384 eV
  energy  without entropy=      -86.18698052  energy(sigma->0) =      -86.18698218
  in kB     -11.03474   -10.51117   -10.85767     0.00000     0.00000     0.00000
  external pressure =      -10.80 kB  Pullay stress =        0.00 kB
 VOLUME and BASIS-vectors are now :
 -----------------------------------------------------------------------------
  energy-cutoff  :      600.00
  volume of cell :      127.32
      direct lattice vectors                 reciprocal lattice vectors
     0.000000000  3.761781736  0.000000000     0.000000000  0.265831478  0.000000000
     0.000000000  0.000000000  5.793665359     0.000000000  0.000000000  0.172602306
     5.841936574  0.000000000  0.000000000     0.171176114  0.000000000  0.000000000
  length of vectors
     3.761781736  5.793665359  5.841936574     0.265831478  0.172602306  0.171176114

VASP's OUTCAR for NiBr2, relaxed in r2SCAN+D3(BJ)
  FREE ENERGIE OF THE ION-ELECTRON SYSTEM (eV)
  ---------------------------------------------------
  free  energy   TOTEN  =       -41.93276099 eV
  energy  without entropy=      -41.93276099  energy(sigma->0) =      -41.93276099
 Edisp (eV)   -0.39432
  in kB      -7.33057    -7.33057    -6.94794    -0.00000    -0.00000    -0.00000
  external pressure =       -7.20 kB  Pullay stress =        0.00 kB
 VOLUME and BASIS-vectors are now :
 -----------------------------------------------------------------------------
  energy-cutoff  :      600.00
  volume of cell :       70.50
      direct lattice vectors                 reciprocal lattice vectors
     3.646744250  0.000000000  0.000000000     0.274217201  0.158319375 -0.000000000
    -1.823372125  3.158173161  0.000000000     0.000000000  0.316638749  0.000000000
     0.000000000  0.000000000  6.121100217     0.000000000 -0.000000000  0.163369323
  length of vectors
     3.646744250  3.646744250  6.121100217     0.316638749  0.316638749  0.163369323

VASP's OUTCAR for NiBr2, relaxed in r2SCAN+D4
  FREE ENERGIE OF THE ION-ELECTRON SYSTEM (eV)
  ---------------------------------------------------
  free  energy   TOTEN  =       -41.86751118 eV
  energy  without entropy=      -41.86751118  energy(sigma->0) =      -41.86751118
  Edisp (eV):   -0.32574
  in kB      -7.04164    -7.04164    -6.69045     0.00000     0.00000     0.00000
  external pressure =       -6.92 kB  Pullay stress =        0.00 kB
 VOLUME and BASIS-vectors are now :
 -----------------------------------------------------------------------------
  energy-cutoff  :      600.00
  volume of cell :       71.14
      direct lattice vectors                 reciprocal lattice vectors
     3.650733274  0.000000000  0.000000000     0.273917574  0.158146385  0.000000000
    -1.825366637  3.161627758  0.000000000     0.000000000  0.316292770  0.000000000
     0.000000000  0.000000000  6.163021631     0.000000000  0.000000000  0.162258071
  length of vectors
     3.650733274  3.650733274  6.163021631     0.316292770  0.316292770  0.162258071

VASP's OUTCAR for NiBr2, relaxed in r2SCAN+rVV10
  FREE ENERGIE OF THE ION-ELECTRON SYSTEM (eV)
  ---------------------------------------------------
  free  energy   TOTEN  =       -40.60196053 eV
  energy  without entropy=      -40.60196053  energy(sigma->0) =      -40.60196053
  in kB      -7.29066    -7.29066    -6.71383     0.00000     0.00000     0.00000
  external pressure =       -7.10 kB  Pullay stress =        0.00 kB
 VOLUME and BASIS-vectors are now :
 -----------------------------------------------------------------------------
  energy-cutoff  :      600.00
  volume of cell :       70.22
      direct lattice vectors                 reciprocal lattice vectors
     3.645349318  0.000000000  0.000000000     0.274322133  0.158379957 -0.000000000
    -1.822674659  3.156965115  0.000000000     0.000000000  0.316759915  0.000000000
     0.000000000  0.000000000  6.101535629     0.000000000 -0.000000000  0.163893167
  length of vectors
     3.645349318  3.645349318  6.101535629     0.316759915  0.316759915  0.163893167

VASP's OUTCAR for NiH6Br2N2, relaxed in r2SCAN+D3(BJ)
  FREE ENERGIE OF THE ION-ELECTRON SYSTEM (eV)
  ---------------------------------------------------
  free  energy   TOTEN  =       -85.10927773 eV
  energy  without entropy=      -85.10927773  energy(sigma->0) =      -85.10927773
 Edisp (eV)   -0.59221
  in kB      -8.41198    -7.90552    -8.38240     0.00000     0.00000    -0.04895
  external pressure =       -8.23 kB  Pullay stress =        0.00 kB
 VOLUME and BASIS-vectors are now :
 -----------------------------------------------------------------------------
  energy-cutoff  :      600.00
  volume of cell :      128.51
      direct lattice vectors                 reciprocal lattice vectors
    -0.087513597 -0.000000000  3.825034463     0.000258319 -0.000000000  0.261441463
     4.137688575 -4.060031883 -0.004088277     0.120843146 -0.123151742  0.002764790
     4.137688575  4.060031883 -0.004088277     0.120843146  0.123151742  0.002764790
  length of vectors
     3.826035451  5.796925249  5.796925249     0.261441591  0.172560313  0.172560313

VASP's OUTCAR for NiH6Br2N2, relaxed in r2SCAN+D4
  FREE ENERGIE OF THE ION-ELECTRON SYSTEM (eV)
  ---------------------------------------------------
  free  energy   TOTEN  =       -84.99988253 eV
  energy  without entropy=      -84.99988253  energy(sigma->0) =      -84.99988253
  Edisp (eV):   -0.48009
  in kB      -7.69051    -7.30020    -7.66936     0.00000     0.00000    -0.08059
  external pressure =       -7.55 kB  Pullay stress =        0.00 kB
 VOLUME and BASIS-vectors are now :
 -----------------------------------------------------------------------------
  energy-cutoff  :      600.00
  volume of cell :      129.20
      direct lattice vectors                 reciprocal lattice vectors
    -0.090168975 -0.000000000  3.827660043     0.000423971  0.000000000  0.261266209
     4.147966413 -4.069031329 -0.006731129     0.120545603 -0.122879368  0.002839718
     4.147966413  4.069031329 -0.006731129     0.120545603  0.122879368  0.002839718
  length of vectors
     3.828721960  5.810566808  5.810566808     0.261266553  0.172158781  0.172158781

VASP's OUTCAR for NiH6Br2N2, relaxed in r2SCAN+rVV10
  FREE ENERGIE OF THE ION-ELECTRON SYSTEM (eV)
  ---------------------------------------------------
  free  energy   TOTEN  =       -83.08067090 eV
  energy  without entropy=      -83.08067090  energy(sigma->0) =      -83.08067090
  in kB      -7.86654    -7.87093    -8.13859    -0.00000     0.00000     0.08266
  external pressure =       -7.96 kB  Pullay stress =        0.00 kB
 VOLUME and BASIS-vectors are now :
 -----------------------------------------------------------------------------
  energy-cutoff  :      600.00
  volume of cell :      128.13
      direct lattice vectors                 reciprocal lattice vectors
    -0.081582048  0.000000000  3.820924174     0.000130827  0.000000000  0.261719581
     4.126017692 -4.063686648 -0.002062486     0.121183517 -0.123040983  0.002587437
     4.126017692  4.063686648 -0.002062486     0.121183517  0.123040983  0.002587437
  length of vectors
     3.821795020  5.791163564  5.791163564     0.261719613  0.172717177  0.172717177

VASP's OUTCAR for Ni, relaxed in r2SCAN+D3(BJ)
  FREE ENERGIE OF THE ION-ELECTRON SYSTEM (eV)
  ---------------------------------------------------
  free  energy   TOTEN  =       -13.11835121 eV
  energy  without entropy=      -13.11295836  energy(sigma->0) =      -13.11565479
 Edisp (eV)   -0.22824
  in kB     -49.20398   -49.20398   -49.20398     0.00000     0.00000    -0.00000
  external pressure =      -49.20 kB  Pullay stress =        0.00 kB
 VOLUME and BASIS-vectors are now :
 -----------------------------------------------------------------------------
  energy-cutoff  :      600.00
  volume of cell :       10.35
      direct lattice vectors                 reciprocal lattice vectors
    -0.000000000  1.729884342  1.729884342    -0.289036664  0.289036664  0.289036664
     1.729884342 -0.000000000  1.729884342     0.289036664 -0.289036664  0.289036664
     1.729884342  1.729884342  0.000000000     0.289036664  0.289036664 -0.289036664
  length of vectors
     2.446425897  2.446425897  2.446425897     0.500626188  0.500626188  0.500626188

VASP's OUTCAR for Ni, relaxed in r2SCAN+D4
  FREE ENERGIE OF THE ION-ELECTRON SYSTEM (eV)
  ---------------------------------------------------
  free  energy   TOTEN  =       -13.05345590 eV
  energy  without entropy=      -13.04805440  energy(sigma->0) =      -13.05075515
  Edisp (eV):   -0.16223
  in kB     -48.30273   -48.30273   -48.30273     0.00000    -0.00000     0.00000
  external pressure =      -48.30 kB  Pullay stress =        0.00 kB
 VOLUME and BASIS-vectors are now :
 -----------------------------------------------------------------------------
  energy-cutoff  :      600.00
  volume of cell :       10.41
      direct lattice vectors                 reciprocal lattice vectors
    -0.000000000  1.733272000  1.733272000    -0.288471746  0.288471746  0.288471746
     1.733272000 -0.000000000  1.733272000     0.288471746 -0.288471746  0.288471746
     1.733272000  1.733272000  0.000000000     0.288471746  0.288471746 -0.288471746
  length of vectors
     2.451216770  2.451216770  2.451216770     0.499647720  0.499647720  0.499647720

VASP's OUTCAR for Ni, relaxed in r2SCAN+rVV10
  FREE ENERGIE OF THE ION-ELECTRON SYSTEM (eV)
  ---------------------------------------------------
  free  energy   TOTEN  =       -12.38361351 eV
  energy  without entropy=      -12.37824440  energy(sigma->0) =      -12.38092895
  in kB     -51.55803   -51.55803   -51.55803    -0.00000    -0.00000    -0.00000
  external pressure =      -51.56 kB  Pullay stress =        0.00 kB
 VOLUME and BASIS-vectors are now :
 -----------------------------------------------------------------------------
  energy-cutoff  :      600.00
  volume of cell :       10.41
      direct lattice vectors                 reciprocal lattice vectors
    -0.000000000  1.733271942  1.733271942    -0.288471756  0.288471756  0.288471756
     1.733271942  0.000000000  1.733271942     0.288471756 -0.288471756  0.288471756
     1.733271942  1.733271942  0.000000000     0.288471756  0.288471756 -0.288471756
  length of vectors
     2.451216687  2.451216687  2.451216687     0.499647737  0.499647737  0.499647737

VASP's OUTCAR for N, relaxed in r2SCAN+D3(BJ)
  FREE ENERGIE OF THE ION-ELECTRON SYSTEM (eV)
  ---------------------------------------------------
  free  energy   TOTEN  =       -73.94656174 eV
  energy  without entropy=      -73.94656174  energy(sigma->0) =      -73.94656174
 Edisp (eV)   -0.24958
  in kB      -2.16900    -2.16900    -2.16900    -0.00000     0.00000     0.00000
  external pressure =       -2.17 kB  Pullay stress =        0.00 kB
 VOLUME and BASIS-vectors are now :
 -----------------------------------------------------------------------------
  energy-cutoff  :      600.00
  volume of cell :      171.07
      direct lattice vectors                 reciprocal lattice vectors
     5.551216302 -0.000000000  0.000000000     0.180140702  0.000000000  0.000000000
     0.000000000  5.551216302  0.000000000     0.000000000  0.180140702 -0.000000000
     0.000000000  0.000000000  5.551216302    -0.000000000  0.000000000  0.180140702
  length of vectors
     5.551216302  5.551216302  5.551216302     0.180140702  0.180140702  0.180140702

VASP's OUTCAR for N, relaxed in r2SCAN+D4
  FREE ENERGIE OF THE ION-ELECTRON SYSTEM (eV)
  ---------------------------------------------------
  free  energy   TOTEN  =       -73.90177198 eV
  energy  without entropy=      -73.90177198  energy(sigma->0) =      -73.90177198
  Edisp (eV):   -0.19649
  in kB      -2.47493    -2.47493    -2.47493     0.00000     0.00000     0.00000
  external pressure =       -2.47 kB  Pullay stress =        0.00 kB
 VOLUME and BASIS-vectors are now :
 -----------------------------------------------------------------------------
  energy-cutoff  :      600.00
  volume of cell :      177.14
      direct lattice vectors                 reciprocal lattice vectors
     5.616135632 -0.000000000  0.000000000     0.178058378  0.000000000  0.000000000
     0.000000000  5.616135632  0.000000000     0.000000000  0.178058378 -0.000000000
     0.000000000  0.000000000  5.616135632    -0.000000000  0.000000000  0.178058378
  length of vectors
     5.616135632  5.616135632  5.616135632     0.178058378  0.178058378  0.178058378

VASP's OUTCAR for N, relaxed in r2SCAN+rVV10
  FREE ENERGIE OF THE ION-ELECTRON SYSTEM (eV)
  ---------------------------------------------------
  free  energy   TOTEN  =       -72.20080983 eV
  energy  without entropy=      -72.20080983  energy(sigma->0) =      -72.20080983
  in kB      -2.69649    -2.69649    -2.69649     0.00000    -0.00000    -0.00000
  external pressure =       -2.70 kB  Pullay stress =        0.00 kB
 VOLUME and BASIS-vectors are now :
 -----------------------------------------------------------------------------
  energy-cutoff  :      600.00
  volume of cell :      165.38
      direct lattice vectors                 reciprocal lattice vectors
     5.489004877  0.000000000  0.000000000     0.182182385  0.000000000  0.000000000
     0.000000000  5.489004877  0.000000000     0.000000000  0.182182385  0.000000000
     0.000000000  0.000000000  5.489004877     0.000000000  0.000000000  0.182182385
  length of vectors
     5.489004877  5.489004877  5.489004877     0.182182385  0.182182385  0.182182385

VASP's OUTCAR for N2 gas, relaxed in r2SCAN+D3(BJ)
  FREE ENERGIE OF THE ION-ELECTRON SYSTEM (eV)
  ---------------------------------------------------
  free  energy   TOTEN  =       -18.40192709 eV
  energy  without entropy=      -18.40192709  energy(sigma->0) =      -18.40192709
 Edisp (eV)   -0.00288
  in kB      -0.05950    -0.05936    -0.06456    -0.00127    -0.00200    -0.00215
  external pressure =       -0.06 kB  Pullay stress =        0.00 kB
 VOLUME and BASIS-vectors are now :
 -----------------------------------------------------------------------------
  energy-cutoff  :      600.00
  volume of cell :     1698.20
      direct lattice vectors                 reciprocal lattice vectors
    11.613060000 -0.000000000 -0.000000000     0.086109949 -0.000000000 -0.000000000
     0.000000000 11.961520000  0.000000000     0.000000000  0.083601415 -0.000000000
     0.000000000  0.000000000 12.225180000     0.000000000 -0.000000000  0.081798387
  length of vectors
    11.613060000 11.961520000 12.225180000     0.086109949  0.083601415  0.081798387

VASP's OUTCAR for N2 gas, relaxed in r2SCAN+D4
  FREE ENERGIE OF THE ION-ELECTRON SYSTEM (eV)
  ---------------------------------------------------
  free  energy   TOTEN  =       -18.40133878 eV
  energy  without entropy=      -18.40133878  energy(sigma->0) =      -18.40133878
  Edisp (eV):   -0.00229
  in kB      -0.05949    -0.05935    -0.06455    -0.00126    -0.00199    -0.00214
  external pressure =       -0.06 kB  Pullay stress =        0.00 kB
 VOLUME and BASIS-vectors are now :
 -----------------------------------------------------------------------------
  energy-cutoff  :      600.00
  volume of cell :     1698.20
      direct lattice vectors                 reciprocal lattice vectors
    11.613060000 -0.000000000 -0.000000000     0.086109949 -0.000000000 -0.000000000
     0.000000000 11.961520000  0.000000000     0.000000000  0.083601415 -0.000000000
     0.000000000  0.000000000 12.225180000     0.000000000 -0.000000000  0.081798387
  length of vectors
    11.613060000 11.961520000 12.225180000     0.086109949  0.083601415  0.081798387

VASP's OUTCAR for N2 gas, relaxed in r2SCAN+rVV10
  FREE ENERGIE OF THE ION-ELECTRON SYSTEM (eV)
  ---------------------------------------------------
  free  energy   TOTEN  =       -17.95789464 eV
  energy  without entropy=      -17.95789464  energy(sigma->0) =      -17.95789464
  in kB      -0.06270    -0.06341    -0.06802    -0.00662    -0.00754    -0.00724
  external pressure =       -0.06 kB  Pullay stress =        0.00 kB
 VOLUME and BASIS-vectors are now :
 -----------------------------------------------------------------------------
  energy-cutoff  :      600.00
  volume of cell :     1698.20
      direct lattice vectors                 reciprocal lattice vectors
    11.613060000 -0.000000000 -0.000000000     0.086109949 -0.000000000 -0.000000000
     0.000000000 11.961520000  0.000000000     0.000000000  0.083601415 -0.000000000
     0.000000000  0.000000000 12.225180000     0.000000000 -0.000000000  0.081798387
  length of vectors
    11.613060000 11.961520000 12.225180000     0.086109949  0.083601415  0.081798387

VASP's OUTCAR for H2 gas, relaxed in r2SCAN+D3(BJ)
  FREE ENERGIE OF THE ION-ELECTRON SYSTEM (eV)
  ---------------------------------------------------
  free  energy   TOTEN  =        -6.90710176 eV
  energy  without entropy=       -6.90710176  energy(sigma->0) =       -6.90710176
 Edisp (eV)   -0.00060
  in kB      -0.06120    -0.06067    -0.05795     0.00000     0.00003     0.00007
  external pressure =       -0.06 kB  Pullay stress =        0.00 kB
 VOLUME and BASIS-vectors are now :
 -----------------------------------------------------------------------------
  energy-cutoff  :      600.00
  volume of cell :     1541.11
      direct lattice vectors                 reciprocal lattice vectors
    11.018440000  0.000000000  0.000000000     0.090756949 -0.000000000 -0.000000000
     0.000000000 11.334060000  0.000000000    -0.000000000  0.088229637 -0.000000000
     0.000000000  0.000000000 12.340380000     0.000000000 -0.000000000  0.081034782
  length of vectors
    11.018440000 11.334060000 12.340380000     0.090756949  0.088229637  0.081034782

VASP's OUTCAR for H2 gas, relaxed in r2SCAN+D4
  FREE ENERGIE OF THE ION-ELECTRON SYSTEM (eV)
  ---------------------------------------------------
  free  energy   TOTEN  =        -6.90701610 eV
  energy  without entropy=       -6.90701610  energy(sigma->0) =       -6.90701610
  Edisp (eV):   -0.00051
  in kB      -0.06120    -0.06067    -0.05812     0.00000     0.00004     0.00007
  external pressure =       -0.06 kB  Pullay stress =        0.00 kB
 VOLUME and BASIS-vectors are now :
 -----------------------------------------------------------------------------
  energy-cutoff  :      600.00
  volume of cell :     1541.11
      direct lattice vectors                 reciprocal lattice vectors
    11.018440000  0.000000000  0.000000000     0.090756949 -0.000000000 -0.000000000
     0.000000000 11.334060000  0.000000000    -0.000000000  0.088229637 -0.000000000
     0.000000000  0.000000000 12.340380000     0.000000000 -0.000000000  0.081034782
  length of vectors
    11.018440000 11.334060000 12.340380000     0.090756949  0.088229637  0.081034782

VASP's OUTCAR for H2 gas, relaxed in r2SCAN+rVV10
  FREE ENERGIE OF THE ION-ELECTRON SYSTEM (eV)
  ---------------------------------------------------
  free  energy   TOTEN  =        -6.81662067 eV
  energy  without entropy=       -6.81662067  energy(sigma->0) =       -6.81662067
  in kB      -0.06125    -0.06071    -0.05633    -0.00000    -0.00005     0.00012
  external pressure =       -0.06 kB  Pullay stress =        0.00 kB
 VOLUME and BASIS-vectors are now :
 -----------------------------------------------------------------------------
  energy-cutoff  :      600.00
  volume of cell :     1541.11
      direct lattice vectors                 reciprocal lattice vectors
    11.018440000  0.000000000 -0.000000000     0.090756949 -0.000000000 -0.000000000
     0.000000000 11.334060000  0.000000000    -0.000000000  0.088229637 -0.000000000
     0.000000000  0.000000000 12.340380000     0.000000000 -0.000000000  0.081034782
  length of vectors
    11.018440000 11.334060000 12.340380000     0.090756949  0.088229637  0.081034782

VASP's OUTCAR for HBr gas, relaxed in r2SCAN+D3(BJ)
  FREE ENERGIE OF THE ION-ELECTRON SYSTEM (eV)
  ---------------------------------------------------
  free  energy   TOTEN  =       -17.07576428 eV
  energy  without entropy=      -17.07576428  energy(sigma->0) =      -17.07576428
 Edisp (eV)   -0.00263
  in kB      -0.02380    -0.02193    -0.02242    -0.00079    -0.00033    -0.00060
  external pressure =       -0.02 kB  Pullay stress =        0.00 kB
 VOLUME and BASIS-vectors are now :
 -----------------------------------------------------------------------------
  energy-cutoff  :      600.00
  volume of cell :     1772.39
      direct lattice vectors                 reciprocal lattice vectors
    12.007910000  0.000000000  0.000000000     0.083278439 -0.000000000 -0.000000000
     0.000000000 12.054790000  0.000000000     0.000000000  0.082954577 -0.000000000
     0.000000000  0.000000000 12.244280000     0.000000000 -0.000000000  0.081670788
  length of vectors
    12.007910000 12.054790000 12.244280000     0.083278439  0.082954577  0.081670788

VASP's OUTCAR for HBr gas, relaxed in r2SCAN+D4
  FREE ENERGIE OF THE ION-ELECTRON SYSTEM (eV)
  ---------------------------------------------------
  free  energy   TOTEN  =       -17.07477412 eV
  energy  without entropy=      -17.07477412  energy(sigma->0) =      -17.07477412
  Edisp (eV):   -0.00164
  in kB      -0.02373    -0.02188    -0.02238    -0.00073    -0.00030    -0.00056
  external pressure =       -0.02 kB  Pullay stress =        0.00 kB
 VOLUME and BASIS-vectors are now :
 -----------------------------------------------------------------------------
  energy-cutoff  :      600.00
  volume of cell :     1772.39
      direct lattice vectors                 reciprocal lattice vectors
    12.007910000  0.000000000 -0.000000000     0.083278439 -0.000000000 -0.000000000
     0.000000000 12.054790000  0.000000000    -0.000000000  0.082954577 -0.000000000
     0.000000000  0.000000000 12.244280000     0.000000000 -0.000000000  0.081670788
  length of vectors
    12.007910000 12.054790000 12.244280000     0.083278439  0.082954577  0.081670788

VASP's OUTCAR for HBr gas, relaxed in r2SCAN+rVV10
  FREE ENERGIE OF THE ION-ELECTRON SYSTEM (eV)
  ---------------------------------------------------
  free  energy   TOTEN  =       -16.70253374 eV
  energy  without entropy=      -16.70253374  energy(sigma->0) =      -16.70253374
  in kB      -0.02142    -0.02055    -0.02142     0.00093     0.00077     0.00086
  external pressure =       -0.02 kB  Pullay stress =        0.00 kB
 VOLUME and BASIS-vectors are now :
 -----------------------------------------------------------------------------
  energy-cutoff  :      600.00
  volume of cell :     1772.39
      direct lattice vectors                 reciprocal lattice vectors
    12.007910000  0.000000000 -0.000000000     0.083278439 -0.000000000 -0.000000000
     0.000000000 12.054790000  0.000000000    -0.000000000  0.082954577 -0.000000000
     0.000000000  0.000000000 12.244280000     0.000000000 -0.000000000  0.081670788
  length of vectors
    12.007910000 12.054790000 12.244280000     0.083278439  0.082954577  0.081670788
